# A comparison of methods: K4TaNbVSbO12

The nominal charges in K4TaNbVSbO12 are K +1, Ta +5, Nb +5, V +5, Sb +5 and O -2.

VASP's OUTCAR for polymorph S14, relaxed in r2SCAN+D3(BJ)
  FREE ENERGIE OF THE ION-ELECTRON SYSTEM (eV)
  ---------------------------------------------------
  free  energy   TOTEN  =      -554.14390645 eV
  energy  without entropy=     -554.14390645  energy(sigma->0) =     -554.14390645
 Edisp (eV)   -4.61382
  in kB      -3.73174    -3.69657    -3.95536     0.00000     0.00000     0.00180
  external pressure =       -3.79 kB  Pullay stress =        0.00 kB
 VOLUME and BASIS-vectors are now :
 -----------------------------------------------------------------------------
  energy-cutoff  :      600.00
  volume of cell :      494.89
      direct lattice vectors                 reciprocal lattice vectors
     0.000000000 -5.625002258  0.000000000     0.000000000 -0.177777706  0.000000000
    -5.659887959  0.000000000 -0.000031759    -0.176681942  0.000000000 -0.000040289
     0.003544681  0.000000000-15.544587058     0.000000361  0.000000000 -0.064331075
  length of vectors
     5.625002258  5.659887959 15.544587462     0.177777706  0.176681947  0.064331075

VASP's OUTCAR for polymorph S14, relaxed in r2SCAN+D4
  FREE ENERGIE OF THE ION-ELECTRON SYSTEM (eV)
  ---------------------------------------------------
  free  energy   TOTEN  =      -552.28340201 eV
  energy  without entropy=     -552.28340201  energy(sigma->0) =     -552.28340201
  Edisp (eV):   -2.73864
  in kB      -3.65685    -3.68572    -3.86166     0.00000     0.00000     0.00974
  external pressure =       -3.73 kB  Pullay stress =        0.00 kB
 VOLUME and BASIS-vectors are now :
 -----------------------------------------------------------------------------
  energy-cutoff  :      600.00
  volume of cell :      496.81
      direct lattice vectors                 reciprocal lattice vectors
     0.000000000 -5.633243485  0.000000000     0.000000000 -0.177517624  0.000000000
    -5.668404385  0.000000000 -0.000045172    -0.176416489  0.000000000 -0.000039837
     0.003513308  0.000000000-15.558520957     0.000000512  0.000000000 -0.064273462
  length of vectors
     5.633243485  5.668404385 15.558521354     0.177517624  0.176416493  0.064273462

VASP's OUTCAR for polymorph S14, relaxed in r2SCAN+rVV10
  FREE ENERGIE OF THE ION-ELECTRON SYSTEM (eV)
  ---------------------------------------------------
  free  energy   TOTEN  =      -540.84302592 eV
  energy  without entropy=     -540.84302592  energy(sigma->0) =     -540.84302592
  in kB      -4.22418    -4.21255    -4.53463     0.00000     0.00000     0.01223
  external pressure =       -4.32 kB  Pullay stress =        0.00 kB
 VOLUME and BASIS-vectors are now :
 -----------------------------------------------------------------------------
  energy-cutoff  :      600.00
  volume of cell :      495.54
      direct lattice vectors                 reciprocal lattice vectors
    -0.000000000 -5.627300108  0.000000000     0.000000000 -0.177705113  0.000000000
    -5.662409691 -0.000000000 -0.000077215    -0.176603257  0.000000000 -0.000043661
     0.003844713  0.000000000-15.551543932     0.000000877 -0.000000000 -0.064302297
  length of vectors
     5.627300108  5.662409692 15.551544407     0.177705113  0.176603263  0.064302297

VASP's OUTCAR for polymorph F2, relaxed in r2SCAN+D3(BJ)
  FREE ENERGIE OF THE ION-ELECTRON SYSTEM (eV)
  ---------------------------------------------------
  free  energy   TOTEN  =      -553.36533955 eV
  energy  without entropy=     -553.36533955  energy(sigma->0) =     -553.36533955
 Edisp (eV)   -4.31021
  in kB      -3.47601    -3.44647    -3.47250    -0.00326    -0.00686     0.06339
  external pressure =       -3.46 kB  Pullay stress =        0.00 kB
 VOLUME and BASIS-vectors are now :
 -----------------------------------------------------------------------------
  energy-cutoff  :      600.00
  volume of cell :      530.69
      direct lattice vectors                 reciprocal lattice vectors
     5.623138850 -0.000813004 -0.000653213     0.177837717  0.000831812  0.008422519
    -0.026323349  5.638348359 -0.001040330     0.000025798  0.177357270  0.001336939
    -0.792152089 -0.126060637 16.738387416     0.000006942  0.000011056  0.059743323
  length of vectors
     5.623138947  5.638409902 16.757595577     0.178038997  0.177362310  0.059743325

VASP's OUTCAR for polymorph F2, relaxed in r2SCAN+D4
  FREE ENERGIE OF THE ION-ELECTRON SYSTEM (eV)
  ---------------------------------------------------
  free  energy   TOTEN  =      -551.65689015 eV
  energy  without entropy=     -551.65689015  energy(sigma->0) =     -551.65689015
  Edisp (eV):   -2.58654
  in kB      -2.94451    -2.86322    -3.03254     0.04115     0.00867    -0.02932
  external pressure =       -2.95 kB  Pullay stress =        0.00 kB
 VOLUME and BASIS-vectors are now :
 -----------------------------------------------------------------------------
  energy-cutoff  :      600.00
  volume of cell :      533.07
      direct lattice vectors                 reciprocal lattice vectors
     5.629417400 -0.001899341 -0.002060826     0.177641662  0.000867791  0.008450581
    -0.027440926  5.646137496 -0.002960519     0.000060268  0.177113254  0.001394680
    -0.797200055 -0.131797334 16.771664596     0.000021838  0.000031371  0.059625658
  length of vectors
     5.629418098  5.646204955 16.791117645     0.177844667  0.177118755  0.059625671

VASP's OUTCAR for polymorph F2, relaxed in r2SCAN+rVV10
  FREE ENERGIE OF THE ION-ELECTRON SYSTEM (eV)
  ---------------------------------------------------
  free  energy   TOTEN  =      -540.01286720 eV
  energy  without entropy=     -540.01286720  energy(sigma->0) =     -540.01286720
  in kB      -3.58463    -3.62147    -3.63331    -0.06229     0.03898    -0.01065
  external pressure =       -3.61 kB  Pullay stress =        0.00 kB
 VOLUME and BASIS-vectors are now :
 -----------------------------------------------------------------------------
  energy-cutoff  :      600.00
  volume of cell :      530.62
      direct lattice vectors                 reciprocal lattice vectors
     5.623461170  0.006643704 -0.001393958     0.177827310  0.001005049  0.008359275
    -0.032168938  5.637708052  0.006500803    -0.000209180  0.177374113  0.001508566
    -0.785954319 -0.143273957 16.736874821     0.000014892 -0.000068811  0.059748421
  length of vectors
     5.623465267  5.637803578 16.755931200     0.178026515  0.177380651  0.059748463

VASP's OUTCAR for polymorph F3, relaxed in r2SCAN+D3(BJ)
  FREE ENERGIE OF THE ION-ELECTRON SYSTEM (eV)
  ---------------------------------------------------
  free  energy   TOTEN  =      -829.85709247 eV
  energy  without entropy=     -829.85709247  energy(sigma->0) =     -829.85709247
 Edisp (eV)   -6.45729
  in kB      -3.36460    -3.21898    -3.20765    -0.06000    -0.06444     0.00369
  external pressure =       -3.26 kB  Pullay stress =        0.00 kB
 VOLUME and BASIS-vectors are now :
 -----------------------------------------------------------------------------
  energy-cutoff  :      600.00
  volume of cell :      796.86
      direct lattice vectors                 reciprocal lattice vectors
     5.616707661  0.000696941 -0.001206703     0.178033992  0.057612236  0.004174297
    -2.733473492  8.447369676 -0.004949717    -0.000013586  0.118378656  0.005133081
    -0.158113337 -0.728269912 16.794876876     0.000012788  0.000039027  0.059543779
  length of vectors
     5.616707833  8.878623557 16.811402861     0.187170235  0.118489894  0.059543794

VASP's OUTCAR for polymorph F3, relaxed in r2SCAN+D4
  FREE ENERGIE OF THE ION-ELECTRON SYSTEM (eV)
  ---------------------------------------------------
  free  energy   TOTEN  =      -827.29804366 eV
  energy  without entropy=     -827.29804366  energy(sigma->0) =     -827.29804366
  Edisp (eV):   -3.86931
  in kB      -3.45819    -3.15960    -3.20168    -0.03646    -0.04273    -0.01174
  external pressure =       -3.27 kB  Pullay stress =        0.00 kB
 VOLUME and BASIS-vectors are now :
 -----------------------------------------------------------------------------
  energy-cutoff  :      600.00
  volume of cell :      801.53
      direct lattice vectors                 reciprocal lattice vectors
     5.623419458  0.001234731 -0.004784307     0.177818792  0.057530432  0.004324909
    -2.735932338  8.457219645 -0.010939918    -0.000021519  0.118241965  0.005222973
    -0.169047987 -0.744492464 16.853738700     0.000050464  0.000093083  0.059338634
  length of vectors
     5.623421628  8.888757482 16.871021143     0.186943784  0.118357265  0.059338728

VASP's OUTCAR for polymorph F3, relaxed in r2SCAN+rVV10
  FREE ENERGIE OF THE ION-ELECTRON SYSTEM (eV)
  ---------------------------------------------------
  free  energy   TOTEN  =      -809.83255681 eV
  energy  without entropy=     -809.83255681  energy(sigma->0) =     -809.83255681
  in kB      -3.80660    -3.62017    -3.67688    -0.02470    -0.02813     0.02933
  external pressure =       -3.70 kB  Pullay stress =        0.00 kB
 VOLUME and BASIS-vectors are now :
 -----------------------------------------------------------------------------
  energy-cutoff  :      600.00
  volume of cell :      796.32
      direct lattice vectors                 reciprocal lattice vectors
     5.618267361  0.000517927  0.001127698     0.177984666  0.057631359  0.004176053
    -2.736061275  8.449507425  0.004874239    -0.000011941  0.118343264  0.005137655
    -0.157764936 -0.728212785 16.773644273    -0.000011963 -0.000038264  0.059615563
  length of vectors
     5.618267498  8.881454317 16.790185402     0.187129245  0.118454733  0.059615577

VASP's OUTCAR for KVO3, relaxed in r2SCAN+D3(BJ)
  FREE ENERGIE OF THE ION-ELECTRON SYSTEM (eV)
  ---------------------------------------------------
  free  energy   TOTEN  =      -223.17101007 eV
  energy  without entropy=     -223.17101007  energy(sigma->0) =     -223.17101007
 Edisp (eV)   -1.66110
  in kB      -5.91569    -5.92882    -6.03529     0.00000     0.00000    -0.00000
  external pressure =       -5.96 kB  Pullay stress =        0.00 kB
 VOLUME and BASIS-vectors are now :
 -----------------------------------------------------------------------------
  energy-cutoff  :      600.00
  volume of cell :      305.17
      direct lattice vectors                 reciprocal lattice vectors
    -5.123226240  0.000000000  0.000000000    -0.195189506 -0.000000000 -0.000000000
     0.000000000  0.000000000 -5.623328325    -0.000000000 -0.000000000 -0.177830627
     0.000000000-10.592808857  0.000000000    -0.000000000 -0.094403667 -0.000000000
  length of vectors
     5.123226240  5.623328325 10.592808857     0.195189506  0.177830627  0.094403667

VASP's OUTCAR for KVO3, relaxed in r2SCAN+D4
  FREE ENERGIE OF THE ION-ELECTRON SYSTEM (eV)
  ---------------------------------------------------
  free  energy   TOTEN  =      -222.54430601 eV
  energy  without entropy=     -222.54430601  energy(sigma->0) =     -222.54430601
  Edisp (eV):   -1.02202
  in kB      -5.57867    -5.64620    -5.64866     0.00000     0.00000    -0.00000
  external pressure =       -5.62 kB  Pullay stress =        0.00 kB
 VOLUME and BASIS-vectors are now :
 -----------------------------------------------------------------------------
  energy-cutoff  :      600.00
  volume of cell :      308.08
      direct lattice vectors                 reciprocal lattice vectors
    -5.150426369  0.000000000  0.000000000    -0.194158683 -0.000000000 -0.000000000
     0.000000000  0.000000000 -5.633244788    -0.000000000 -0.000000000 -0.177517583
     0.000000000-10.618494498  0.000000000    -0.000000000 -0.094175309 -0.000000000
  length of vectors
     5.150426369  5.633244788 10.618494498     0.194158683  0.177517583  0.094175309

VASP's OUTCAR for KVO3, relaxed in r2SCAN+rVV10
  FREE ENERGIE OF THE ION-ELECTRON SYSTEM (eV)
  ---------------------------------------------------
  free  energy   TOTEN  =      -216.59761928 eV
  energy  without entropy=     -216.59761928  energy(sigma->0) =     -216.59761928
  in kB      -6.12208    -6.16785    -6.22632     0.00000     0.00000     0.00000
  external pressure =       -6.17 kB  Pullay stress =        0.00 kB
 VOLUME and BASIS-vectors are now :
 -----------------------------------------------------------------------------
  energy-cutoff  :      600.00
  volume of cell :      303.49
      direct lattice vectors                 reciprocal lattice vectors
    -5.110565719  0.000000000  0.000000000    -0.195673054 -0.000000000 -0.000000000
     0.000000000  0.000000000 -5.614900347    -0.000000000 -0.000000000 -0.178097551
     0.000000000-10.576280915  0.000000000    -0.000000000 -0.094551195 -0.000000000
  length of vectors
     5.110565719  5.614900347 10.576280915     0.195673054  0.178097551  0.094551195

VASP's OUTCAR for KNbO3, relaxed in r2SCAN+D3(BJ)
  FREE ENERGIE OF THE ION-ELECTRON SYSTEM (eV)
  ---------------------------------------------------
  free  energy   TOTEN  =       -67.17634766 eV
  energy  without entropy=      -67.17634766  energy(sigma->0) =      -67.17634766
 Edisp (eV)   -0.57659
  in kB      -3.31769    -3.31769    -3.42426     0.00000    -0.00000     0.00000
  external pressure =       -3.35 kB  Pullay stress =        0.00 kB
 VOLUME and BASIS-vectors are now :
 -----------------------------------------------------------------------------
  energy-cutoff  :      600.00
  volume of cell :       64.30
      direct lattice vectors                 reciprocal lattice vectors
     2.829717700  1.633738276  2.318234055     0.176696071  0.102015524  0.143787610
    -2.829717700  1.633738276  2.318234055    -0.176696071  0.102015524  0.143787610
     0.000000000 -3.267476551  2.318234055    -0.000000000 -0.204031048  0.143787610
  length of vectors
     4.006321523  4.006321523  4.006321523     0.249606782  0.249606782  0.249606782

VASP's OUTCAR for KNbO3, relaxed in r2SCAN+D4
  FREE ENERGIE OF THE ION-ELECTRON SYSTEM (eV)
  ---------------------------------------------------
  free  energy   TOTEN  =       -66.92634617 eV
  energy  without entropy=      -66.92634617  energy(sigma->0) =      -66.92634617
  Edisp (eV):   -0.32425
  in kB      -3.53381    -3.53381    -3.60774    -0.00000     0.00000    -0.00000
  external pressure =       -3.56 kB  Pullay stress =        0.00 kB
 VOLUME and BASIS-vectors are now :
 -----------------------------------------------------------------------------
  energy-cutoff  :      600.00
  volume of cell :       64.62
      direct lattice vectors                 reciprocal lattice vectors
     2.834156193  1.636300841  2.322484376     0.176419352  0.101855761  0.143524468
    -2.834156193  1.636300841  2.322484376    -0.176419352  0.101855761  0.143524468
     0.000000000 -3.272601682  2.322484376    -0.000000000 -0.203711521  0.143524468
  length of vectors
     4.012960933  4.012960933  4.012960933     0.249194014  0.249194014  0.249194014

VASP's OUTCAR for KNbO3, relaxed in r2SCAN+rVV10
  FREE ENERGIE OF THE ION-ELECTRON SYSTEM (eV)
  ---------------------------------------------------
  free  energy   TOTEN  =       -65.58163242 eV
  energy  without entropy=      -65.58163242  energy(sigma->0) =      -65.58163242
  in kB      -3.62168    -3.62168    -3.71061     0.00000     0.00000    -0.00000
  external pressure =       -3.65 kB  Pullay stress =        0.00 kB
 VOLUME and BASIS-vectors are now :
 -----------------------------------------------------------------------------
  energy-cutoff  :      600.00
  volume of cell :       64.35
      direct lattice vectors                 reciprocal lattice vectors
     2.830520334  1.634201677  2.318608564     0.176645966  0.101986596  0.143764385
    -2.830520334  1.634201677  2.318608564    -0.176645966  0.101986596  0.143764385
    -0.000000000 -3.268403354  2.318608564     0.000000000 -0.203973193  0.143764385
  length of vectors
     4.007294119  4.007294119  4.007294119     0.249546111  0.249546111  0.249546111

VASP's OUTCAR for KSbO3, relaxed in r2SCAN+D3(BJ)
  FREE ENERGIE OF THE ION-ELECTRON SYSTEM (eV)
  ---------------------------------------------------
  free  energy   TOTEN  =      -740.04888420 eV
  energy  without entropy=     -740.04888420  energy(sigma->0) =     -740.04888420
 Edisp (eV)   -6.18174
  in kB      -2.97117    -2.97117    -2.97117     0.00000    -0.00000    -0.00000
  external pressure =       -2.97 kB  Pullay stress =        0.00 kB
 VOLUME and BASIS-vectors are now :
 -----------------------------------------------------------------------------
  energy-cutoff  :      600.00
  volume of cell :      882.50
      direct lattice vectors                 reciprocal lattice vectors
     9.591904547  0.000000000  0.000000000     0.104254582  0.000000000  0.000000000
     0.000000000  9.591904547  0.000000000     0.000000000  0.104254582  0.000000000
     0.000000000  0.000000000  9.591904547     0.000000000  0.000000000  0.104254582
  length of vectors
     9.591904547  9.591904547  9.591904547     0.104254582  0.104254582  0.104254582

VASP's OUTCAR for KSbO3, relaxed in r2SCAN+D4
  FREE ENERGIE OF THE ION-ELECTRON SYSTEM (eV)
  ---------------------------------------------------
  free  energy   TOTEN  =      -738.25556162 eV
  energy  without entropy=     -738.25556162  energy(sigma->0) =     -738.25556162
  Edisp (eV):   -4.37042
  in kB      -3.29167    -3.29167    -3.29167     0.00000     0.00000     0.00000
  external pressure =       -3.29 kB  Pullay stress =        0.00 kB
 VOLUME and BASIS-vectors are now :
 -----------------------------------------------------------------------------
  energy-cutoff  :      600.00
  volume of cell :      886.02
      direct lattice vectors                 reciprocal lattice vectors
     9.604642236  0.000000000  0.000000000     0.104116320  0.000000000  0.000000000
     0.000000000  9.604642236  0.000000000     0.000000000  0.104116320  0.000000000
     0.000000000  0.000000000  9.604642236     0.000000000  0.000000000  0.104116320
  length of vectors
     9.604642236  9.604642236  9.604642236     0.104116320  0.104116320  0.104116320

VASP's OUTCAR for KSbO3, relaxed in r2SCAN+rVV10
  FREE ENERGIE OF THE ION-ELECTRON SYSTEM (eV)
  ---------------------------------------------------
  free  energy   TOTEN  =      -719.48784108 eV
  energy  without entropy=     -719.48784108  energy(sigma->0) =     -719.48784108
  in kB      -2.06816    -2.06816    -2.06816    -0.00000     0.00000     0.00000
  external pressure =       -2.07 kB  Pullay stress =        0.00 kB
 VOLUME and BASIS-vectors are now :
 -----------------------------------------------------------------------------
  energy-cutoff  :      600.00
  volume of cell :      882.59
      direct lattice vectors                 reciprocal lattice vectors
     9.592225681 -0.000000000  0.000000000     0.104251092  0.000000000  0.000000000
     0.000000000  9.592225681  0.000000000     0.000000000  0.104251092 -0.000000000
     0.000000000  0.000000000  9.592225681    -0.000000000  0.000000000  0.104251092
  length of vectors
     9.592225681  9.592225681  9.592225681     0.104251092  0.104251092  0.104251092

VASP's OUTCAR for KTaO3, relaxed in r2SCAN+D3(BJ)
  FREE ENERGIE OF THE ION-ELECTRON SYSTEM (eV)
  ---------------------------------------------------
  free  energy   TOTEN  =       -92.85025477 eV
  energy  without entropy=      -92.85025477  energy(sigma->0) =      -92.85025477
 Edisp (eV)   -0.56665
  in kB      -2.62029    -2.62029    -2.62029    -0.00000     0.00000     0.00000
  external pressure =       -2.62 kB  Pullay stress =        0.00 kB
 VOLUME and BASIS-vectors are now :
 -----------------------------------------------------------------------------
  energy-cutoff  :      600.00
  volume of cell :       63.13
      direct lattice vectors                 reciprocal lattice vectors
     3.981713565  0.000000000  0.000000000     0.251148151  0.000000000  0.000000000
     0.000000000  3.981713565  0.000000000     0.000000000  0.251148151  0.000000000
     0.000000000  0.000000000  3.981713565     0.000000000  0.000000000  0.251148151
  length of vectors
     3.981713565  3.981713565  3.981713565     0.251148151  0.251148151  0.251148151

VASP's OUTCAR for KTaO3, relaxed in r2SCAN+D4
  FREE ENERGIE OF THE ION-ELECTRON SYSTEM (eV)
  ---------------------------------------------------
  free  energy   TOTEN  =       -92.58687028 eV
  energy  without entropy=      -92.58687028  energy(sigma->0) =      -92.58687028
  Edisp (eV):   -0.30203
  in kB      -2.25608    -2.25608    -2.25608     0.00000    -0.00000     0.00000
  external pressure =       -2.26 kB  Pullay stress =        0.00 kB
 VOLUME and BASIS-vectors are now :
 -----------------------------------------------------------------------------
  energy-cutoff  :      600.00
  volume of cell :       63.32
      direct lattice vectors                 reciprocal lattice vectors
     3.985755382 -0.000000000  0.000000000     0.250893470  0.000000000  0.000000000
     0.000000000  3.985755382  0.000000000     0.000000000  0.250893470 -0.000000000
     0.000000000  0.000000000  3.985755382    -0.000000000  0.000000000  0.250893470
  length of vectors
     3.985755382  3.985755382  3.985755382     0.250893470  0.250893470  0.250893470

VASP's OUTCAR for KTaO3, relaxed in r2SCAN+rVV10
  FREE ENERGIE OF THE ION-ELECTRON SYSTEM (eV)
  ---------------------------------------------------
  free  energy   TOTEN  =       -91.11627534 eV
  energy  without entropy=      -91.11627534  energy(sigma->0) =      -91.11627534
  in kB      -1.33336    -1.33336    -1.22346    -0.00000     0.00000    -0.00000
  external pressure =       -1.30 kB  Pullay stress =        0.00 kB
 VOLUME and BASIS-vectors are now :
 -----------------------------------------------------------------------------
  energy-cutoff  :      600.00
  volume of cell :       63.13
      direct lattice vectors                 reciprocal lattice vectors
     2.815558355  1.625563374  2.298742637     0.177584670  0.102528557  0.145006809
    -2.815558355  1.625563374  2.298742637    -0.177584670  0.102528557  0.145006809
    -0.000000000 -3.251126748  2.298742637    -0.000000000 -0.205057114  0.145006809
  length of vectors
     3.981713556  3.981713556  3.981713556     0.251148152  0.251148152  0.251148152
